# Phonons of S218 in DFT: Na4SrTe2F2

Calculated with VASP (r²SCAN+rVV10) and phonopy.

## The displacements

| Run | Atom | Displacement (Å) | Energy above the undisplaced cell (meV) | Restoring force over displacement (eV/Å²) | Electronic steps |
| --- | --- | --- | --- | --- | --- |
| 1 | F 1 | 0.0054 0.0163 0.0103 | 0.28 | 3.091 | 13 |
| 2 | Na 13 | −0.0085 −0.0085 −0.0160 | −0.05 | 1.981 | 13 |
| 3 | Na 25 | −0.0000 0.0200 0.0000 | 0.08 | 2.363 | 13 |
| 4 | Na 25 | −0.0085 −0.0085 −0.0160 | 0.04 | 2.330 | 13 |
| 5 | Sr 37 | −0.0085 −0.0085 −0.0160 | 1.07 | 6.335 | 14 |
| 6 | Te 43 | −0.0085 −0.0085 −0.0160 | −0.08 | 3.746 | 13 |
| 7 | F 1 | −0.0054 −0.0163 −0.0103 | 0.12 | 3.144 | 13 |
| 8 | Na 13 | 0.0085 0.0085 0.0160 | −0.19 | 1.576 | 13 |
| 9 | Sr 37 | 0.0085 0.0085 0.0160 | 0.65 | 6.467 | 12 |
| 10 | Te 43 | 0.0085 0.0085 0.0160 | 0.72 | 3.698 | 13 |
| 11 | Na 25 | 0.0000 −0.0200 −0.0000 | 0.08 | 2.357 | 13 |
| 12 | Na 25 | 0.0085 0.0085 0.0160 | 0.04 | 2.469 | 13 |

## The run that the report quotes

```
DAV:   6    -0.646791901493E+03    0.39287E-03   -0.13061E-03   736   0.151E-01    0.142E-01
DAV:   7    -0.646791235614E+03    0.66588E-03   -0.15299E-04   704   0.465E-02    0.294E-01
DAV:   8    -0.646791565958E+03   -0.33034E-03   -0.13869E-04   664   0.479E-02    0.318E-02
DAV:   9    -0.646791441844E+03    0.12411E-03   -0.10632E-05   520   0.142E-02    0.152E-02
DAV:  10    -0.646791464279E+03   -0.22435E-04   -0.12201E-06   400   0.611E-03    0.437E-03
DAV:  11    -0.646791441483E+03    0.22796E-04   -0.56524E-07   344   0.468E-03    0.116E-03
DAV:  12    -0.646791440124E+03    0.13588E-05   -0.30075E-07   328   0.334E-03
   1 F= -.64679144E+03 E0= -.64679144E+03  d E =-.627286E-16
```

```
  FREE ENERGIE OF THE ION-ELECTRON SYSTEM (eV)
  ---------------------------------------------------
  free  energy   TOTEN  =      -646.79144012 eV

  energy  without entropy=     -646.79144012  energy(sigma->0) =     -646.79144012
 POSITION                                       TOTAL-FORCE (eV/Angst)
 -----------------------------------------------------------------------------------
      3.94537      6.77522     -6.75810         0.010826     -0.010276     -0.000047
     -1.41492      1.41492     -3.37905         0.013135     -0.002545      0.009434
      3.94537      6.77522     -0.00000         0.009413     -0.008094     -0.001963
      6.77522      6.77522     -0.00000        -0.008349     -0.008349     -0.000577
      6.77522      6.77522     -6.75810        -0.011039     -0.011039      0.000077
      1.41492      1.41492     -3.37905        -0.001531     -0.001531      0.010587
     -1.41492     -1.41492     -3.37905         0.013236      0.013236      0.008775
      3.94537      3.94537     -0.00000         0.008608      0.008608     -0.003346
      3.94537      3.94537     -6.75810         0.009589      0.009589     -0.000160
      1.41492     -1.41492     -3.37905        -0.002545      0.013135      0.009434
      6.77522      3.94537     -0.00000        -0.008094      0.009413     -0.001963
      6.77522      3.94537     -6.75810        -0.010276      0.010826     -0.000047
      8.70779      5.36029     -0.00000         0.001879     -0.004290     -0.000481
     -2.01280      5.36030     -6.75810         0.009172      0.000534      0.000186
      3.34749     -0.00000     -3.37905         0.024287     -0.003005      0.006888
      2.01280      5.36030     -6.75810        -0.014605      0.002337     -0.004974
      7.37310     -0.00000     -3.37905        -0.009057     -0.001181     -0.002768
      2.01280      5.36029     -0.00000        -0.001574      0.004624      0.002556
     -0.00000      7.37310     -3.37905        -0.001181     -0.009057     -0.002768
      5.36029      2.01280     -0.00000         0.004624     -0.001574      0.002556
      5.36030      2.01280     -6.75810         0.002337     -0.014605     -0.004974
     -0.00000      3.34749     -3.37905        -0.003005      0.024287      0.006888
      5.36029      8.70779     -0.00000        -0.004290      0.001879     -0.000481
      5.36030     -2.01280     -6.75810         0.000534      0.009172      0.000186
      2.68015      8.04044     -1.68953         0.003454     -0.001510      0.002789
      2.68015     -2.68015     -8.44763        -0.004204     -0.000544      0.000671
     -2.68015      2.68015     -5.06858        -0.001596     -0.001009     -0.003996
      8.04044      8.04044     -1.68953         0.000982      0.000982     -0.001129
     -2.68015     -2.68015     -8.44763         0.000663      0.000663      0.003603
      2.68015      2.68015     -5.06858         0.005696      0.005696     -0.004948
      2.68015      2.68015     -8.44763        -0.001142     -0.001142      0.000054
     -2.68015     -2.68015     -5.06858         0.005017      0.005017     -0.003064
      2.68015      2.68015     -1.68953         0.004095      0.004095      0.004432
      2.68015     -2.68015     -5.06858        -0.001009     -0.001596     -0.003996
      8.04044      2.68015     -1.68953        -0.001510      0.003454      0.002789
     -2.68015      2.68015     -8.44763        -0.000544     -0.004204      0.000671
      0.00847      0.00847     -4.98135        -0.037938     -0.037938     -0.109912
      5.36030      5.36030     -1.61832        -0.000079     -0.000079      0.014042
      5.36029      5.36029     -8.37642        -0.000096     -0.000096      0.014036
      0.00000      0.00000     -1.76074        -0.009544     -0.009544      0.036101
     -0.00000     -0.00000     -8.51884        -0.004837     -0.004837      0.013830
      5.36029      5.36029     -5.13979         0.000515      0.000515     -0.012555
     -0.00000      2.95986      0.00000        -0.000099     -0.053776     -0.004168
      0.00000      2.95986     -6.75810         0.002200     -0.049821      0.005099
      5.36029      8.32015     -3.37905        -0.001491     -0.051628      0.001211
      2.40044      5.36029     -3.37905         0.051113     -0.001521      0.000841
      7.76073     -0.00000     -0.00000         0.053756     -0.000213     -0.003188
     -2.95986      0.00000     -6.75810         0.059276      0.002187      0.006987
      8.32015      5.36029     -3.37905        -0.051628     -0.001491      0.001211
      2.95986     -0.00000     -0.00000        -0.053776     -0.000099     -0.004168
      2.95986      0.00000     -6.75810        -0.049821      0.002200      0.005099
     -0.00000      7.76073      0.00000        -0.000213      0.053756     -0.003188
      0.00000     -2.95986     -6.75810         0.002187      0.059276      0.006987
      5.36029      2.40044     -3.37905        -0.001521      0.051113      0.000841
 -----------------------------------------------------------------------------------
    total drift:                                0.000007      0.000007     -0.000054
```

## Frequencies at the wave vectors that the supercell holds, in THz

(0.333, −0.333, 0.333): 1.88 1.88 2.00 2.00 2.03 2.22 2.28 2.28 2.31 2.53 2.71 2.71 2.73 2.88 2.97 2.97 3.23 3.29 3.38 3.38 3.66 3.85 3.90 4.07 4.07 4.33 4.71 4.71 4.77 4.80 4.94 4.98 4.98 5.17 5.17 5.24 5.26 5.42 5.42 5.58 5.58 5.63 5.96 5.96 6.44 6.51 6.88 6.96 6.96 7.21 7.36 7.36 7.93 8.58
